# Local structure and the atoms' vibrations: Mg3Ga2B4O12, polymorph S17

The nominal charges in Mg3Ga2B4O12 are Mg +2, Ga +3, B +3 and O -2.

Local structure and the atoms' vibrations of polymorph S17: near contacts, from the learned potential's harmonic phonons
| Pair | Contacts in the primitive cell | Mean length (Å) | Static variance (Å²) | Thermal σ² at 20 K (Å²) | At 300 K | Range of lengths (Å) | Range of σ² at 300 K |
| --- | --- | --- | --- | --- | --- | --- | --- |
| B–O | 36 | 1.377 | 0.0010 | 0.0022 | 0.0022 | 1.325 to 1.428 | 0.0019 to 0.0026 |
| Mg–O | 54 | 2.090 | 0.0062 | 0.0043 | 0.0066 | 1.979 to 2.251 | 0.0041 to 0.0112 |
| Ga–O | 30 | 1.927 | 0.0020 | 0.0025 | 0.0036 | 1.863 to 2.008 | 0.0026 to 0.0065 |

The atoms' vibrations in S17, where β is the reduced partition function ratio for a nominal isotope one unit heavier than the element's mean mass
| Element | Kinetic energy at 300 K (meV) | Mean force constant (N/m) | 1000 ln β per mass unit at 300 K | At 600 K |
| --- | --- | --- | --- | --- |
| B | 90.44 | 644 | 169.20 | 54.16 |
| O | 61.47 | 365 | 51.63 | 15.14 |
| Mg | 47.53 | 182 | 13.38 | 3.53 |
| Ga | 44.58 | 347 | 3.17 | 0.84 |

Limits and warnings
The motion is harmonic, so the peaks are symmetric. These values have no error bar of their own.
In S17 76% of the rms force at 600 K isn't harmonic, so its values at that temperature and above are rough.
No separate long-range electric term is added to the phonons, so the splitting of longitudinal from transverse optical modes is missing at Γ and rough near it.
Neutrons are strongly absorbed by natural B, and that absorption is left out.

Wall time and hardware
The phonons, the pair distributions and the neutron spectra together, in the learned potential, for S17 (63 atoms in the cell): 162 s on one H100 and 20 CPU cores, both shared with up to five other calculations.
